# A comparison of methods: AlCrGaAgBr8O (part 2 of 2)

The nominal charges in AlCrGaAgBr8O are Al +3, Cr +3, Ga +3, Ag +1, Br -1 and O -2.

VASP's OUTCAR for CrBr3, relaxed in r2SCAN+rVV10
  FREE ENERGIE OF THE ION-ELECTRON SYSTEM (eV)
  ---------------------------------------------------
  free  energy   TOTEN  =      -120.01575231 eV
  energy  without entropy=     -120.01575231  energy(sigma->0) =     -120.01575231
  in kB      -3.64715    -3.64715    -3.56338    -0.00001     0.00000     0.00000
  external pressure =       -3.62 kB  Pullay stress =        0.00 kB
 VOLUME and BASIS-vectors are now :
 -----------------------------------------------------------------------------
  energy-cutoff  :      600.00
  volume of cell :      212.27
      direct lattice vectors                 reciprocal lattice vectors
    -6.328640551 -0.000000000  0.000000000    -0.158011818 -0.091228166  0.108937984
     3.164320276 -5.480763489  0.000000000     0.000000000 -0.182456332  0.054468992
     3.164320276  1.826921163  6.119689756     0.000000000  0.000000000  0.163406976
  length of vectors
     6.328640551  6.328640551  7.127493701     0.212503641  0.190413193  0.163406976

VASP's OUTCAR for Al2O3, relaxed in r2SCAN+D3(BJ)
  FREE ENERGIE OF THE ION-ELECTRON SYSTEM (eV)
  ---------------------------------------------------
  free  energy   TOTEN  =       -97.45329268 eV
  energy  without entropy=      -97.45329268  energy(sigma->0) =      -97.45329268
 Edisp (eV)   -1.12906
  in kB      -2.10877    -2.10877    -2.15908    -0.00000     0.00000     0.00000
  external pressure =       -2.13 kB  Pullay stress =        0.00 kB
 VOLUME and BASIS-vectors are now :
 -----------------------------------------------------------------------------
  energy-cutoff  :      600.00
  volume of cell :       84.09
      direct lattice vectors                 reciprocal lattice vectors
    -4.743304287  0.000000000  0.000000000    -0.210823498 -0.121719003  0.154469414
     2.371652143 -4.107822010  0.000000000     0.000000000 -0.243438006  0.077234707
     2.371652143  1.369274003  4.315849000     0.000000000  0.000000000  0.231704121
  length of vectors
     4.743304287  4.743304287  5.111379244     0.288310358  0.255396286  0.231704121

VASP's OUTCAR for Al2O3, relaxed in r2SCAN+D4
  FREE ENERGIE OF THE ION-ELECTRON SYSTEM (eV)
  ---------------------------------------------------
  free  energy   TOTEN  =       -97.36497791 eV
  energy  without entropy=      -97.36497791  energy(sigma->0) =      -97.36497791
  Edisp (eV):   -1.03936
  in kB      -2.10430    -2.10430    -2.16612     0.00000     0.00000     0.00000
  external pressure =       -2.12 kB  Pullay stress =        0.00 kB
 VOLUME and BASIS-vectors are now :
 -----------------------------------------------------------------------------
  energy-cutoff  :      600.00
  volume of cell :       84.21
      direct lattice vectors                 reciprocal lattice vectors
    -4.745370737  0.000000000  0.000000000    -0.210731691 -0.121665999  0.154395261
     2.372685369 -4.109611609  0.000000000     0.000000000 -0.243331997  0.077197631
     2.372685369  1.369870536  4.317921822     0.000000000  0.000000000  0.231592892
  length of vectors
     4.745370737  4.745370737  5.113768669     0.288181119  0.255284028  0.231592892

VASP's OUTCAR for Al2O3, relaxed in r2SCAN+rVV10
  FREE ENERGIE OF THE ION-ELECTRON SYSTEM (eV)
  ---------------------------------------------------
  free  energy   TOTEN  =       -95.10551235 eV
  energy  without entropy=      -95.10551235  energy(sigma->0) =      -95.10551235
  in kB      -1.89757    -1.89757    -2.09884     0.00000    -0.00000     0.00000
  external pressure =       -1.96 kB  Pullay stress =        0.00 kB
 VOLUME and BASIS-vectors are now :
 -----------------------------------------------------------------------------
  energy-cutoff  :      600.00
  volume of cell :       84.42
      direct lattice vectors                 reciprocal lattice vectors
    -4.749722713  0.000000000 -0.000000000    -0.210538606 -0.121554521  0.154279102
     2.374861356 -4.113380530 -0.000000000    -0.000000000 -0.243109042  0.077139551
     2.374861356  1.371126843  4.321172848    -0.000000000 -0.000000000  0.231418653
  length of vectors
     4.749722713  4.749722713  5.117859911     0.287930630  0.255053948  0.231418653

VASP's OUTCAR for GaBr3, relaxed in r2SCAN+D3(BJ)
  FREE ENERGIE OF THE ION-ELECTRON SYSTEM (eV)
  ---------------------------------------------------
  free  energy   TOTEN  =      -221.51928257 eV
  energy  without entropy=     -221.51928257  energy(sigma->0) =     -221.51928257
 Edisp (eV)   -1.60668
  in kB      -1.45825    -1.16300    -1.37733     0.00000     0.00000    -0.03354
  external pressure =       -1.33 kB  Pullay stress =        0.00 kB
 VOLUME and BASIS-vectors are now :
 -----------------------------------------------------------------------------
  energy-cutoff  :      600.00
  volume of cell :      517.63
      direct lattice vectors                 reciprocal lattice vectors
     0.000000000 -5.591154036  0.000000000     0.000000000 -0.178853953  0.000000000
    -8.856883311  0.000000000  0.003816436    -0.112922173 -0.000000000 -0.036291905
     3.359936470 -0.000000000-10.454433949    -0.000041223 -0.000000000 -0.095666443
  length of vectors
     5.591154036  8.856884133 10.981091124     0.178853953  0.118610790  0.095666452

VASP's OUTCAR for GaBr3, relaxed in r2SCAN+D4
  FREE ENERGIE OF THE ION-ELECTRON SYSTEM (eV)
  ---------------------------------------------------
  free  energy   TOTEN  =      -221.39509363 eV
  energy  without entropy=     -221.39509363  energy(sigma->0) =     -221.39509363
  Edisp (eV):   -1.47083
  in kB      -1.48535    -1.10350    -1.37528     0.00000     0.00000    -0.04757
  external pressure =       -1.32 kB  Pullay stress =        0.00 kB
 VOLUME and BASIS-vectors are now :
 -----------------------------------------------------------------------------
  energy-cutoff  :      600.00
  volume of cell :      521.60
      direct lattice vectors                 reciprocal lattice vectors
     0.000000000 -5.610036734  0.000000000     0.000000000 -0.178251952  0.000000000
    -8.876364494  0.000000000  0.004956987    -0.112678969 -0.000000000 -0.036231756
     3.368663417 -0.000000000-10.476376603    -0.000053315 -0.000000000 -0.095469993
  length of vectors
     5.610036734  8.876365878 11.004651741     0.178251952  0.118360847  0.095470008

VASP's OUTCAR for GaBr3, relaxed in r2SCAN+rVV10
  FREE ENERGIE OF THE ION-ELECTRON SYSTEM (eV)
  ---------------------------------------------------
  free  energy   TOTEN  =      -215.28848203 eV
  energy  without entropy=     -215.28848203  energy(sigma->0) =     -215.28848203
  in kB      -1.36897    -1.51072    -1.56299     0.00000     0.00000     0.00506
  external pressure =       -1.48 kB  Pullay stress =        0.00 kB
 VOLUME and BASIS-vectors are now :
 -----------------------------------------------------------------------------
  energy-cutoff  :      600.00
  volume of cell :      507.85
      direct lattice vectors                 reciprocal lattice vectors
    -0.000000000 -5.545812038 -0.000000000    -0.000000000 -0.180316245  0.000000000
    -8.807247151  0.000000000 -0.002840130    -0.113531095  0.000000000 -0.036473047
     3.339978785 -0.000000000-10.396483967     0.000031015  0.000000000 -0.096176401
  length of vectors
     5.545812038  8.807247609 10.919813971     0.180316245  0.119245934  0.096176406

VASP's OUTCAR for AlAgBr4, relaxed in r2SCAN+D3(BJ)
  FREE ENERGIE OF THE ION-ELECTRON SYSTEM (eV)
  ---------------------------------------------------
  free  energy   TOTEN  =      -171.74716244 eV
  energy  without entropy=     -171.74716244  energy(sigma->0) =     -171.74716244
 Edisp (eV)   -1.29136
  in kB      -0.94052    -0.94052    -0.91794     0.00000     0.00000     0.00000
  external pressure =       -0.93 kB  Pullay stress =        0.00 kB
 VOLUME and BASIS-vectors are now :
 -----------------------------------------------------------------------------
  energy-cutoff  :      600.00
  volume of cell :      386.21
      direct lattice vectors                 reciprocal lattice vectors
     5.903231847  0.000000000  0.000000000     0.169398734  0.000000000  0.000000000
     0.000000000  5.903231847  0.000000000     0.000000000  0.169398734  0.000000000
     0.000000000  0.000000000 11.082578669     0.000000000  0.000000000  0.090231708
  length of vectors
     5.903231847  5.903231847 11.082578669     0.169398734  0.169398734  0.090231708

VASP's OUTCAR for AlAgBr4, relaxed in r2SCAN+D4
  FREE ENERGIE OF THE ION-ELECTRON SYSTEM (eV)
  ---------------------------------------------------
  free  energy   TOTEN  =      -171.52496430 eV
  energy  without entropy=     -171.52496430  energy(sigma->0) =     -171.52496430
  Edisp (eV):   -1.05558
  in kB      -0.83369    -0.83369    -0.83473     0.00000     0.00000     0.00000
  external pressure =       -0.83 kB  Pullay stress =        0.00 kB
 VOLUME and BASIS-vectors are now :
 -----------------------------------------------------------------------------
  energy-cutoff  :      600.00
  volume of cell :      390.62
      direct lattice vectors                 reciprocal lattice vectors
     5.942324708  0.000000000  0.000000000     0.168284308  0.000000000  0.000000000
     0.000000000  5.942324708  0.000000000     0.000000000  0.168284308  0.000000000
     0.000000000  0.000000000 11.062246410     0.000000000  0.000000000  0.090397552
  length of vectors
     5.942324708  5.942324708 11.062246410     0.168284308  0.168284308  0.090397552

VASP's OUTCAR for AlAgBr4, relaxed in r2SCAN+rVV10
  FREE ENERGIE OF THE ION-ELECTRON SYSTEM (eV)
  ---------------------------------------------------
  free  energy   TOTEN  =      -167.24053956 eV
  energy  without entropy=     -167.24053956  energy(sigma->0) =     -167.24053956
  in kB      -1.25458    -1.25458    -1.16322     0.00000     0.00000     0.00000
  external pressure =       -1.22 kB  Pullay stress =        0.00 kB
 VOLUME and BASIS-vectors are now :
 -----------------------------------------------------------------------------
  energy-cutoff  :      600.00
  volume of cell :      382.93
      direct lattice vectors                 reciprocal lattice vectors
     5.883165371  0.000000000  0.000000000     0.169976524  0.000000000  0.000000000
     0.000000000  5.883165371  0.000000000     0.000000000  0.169976524  0.000000000
     0.000000000  0.000000000 11.063731041     0.000000000  0.000000000  0.090385422
  length of vectors
     5.883165371  5.883165371 11.063731041     0.169976524  0.169976524  0.090385422

VASP's OUTCAR for GaAgBr4, relaxed in r2SCAN+D3(BJ)
  FREE ENERGIE OF THE ION-ELECTRON SYSTEM (eV)
  ---------------------------------------------------
  free  energy   TOTEN  =      -178.51004220 eV
  energy  without entropy=     -178.51004220  energy(sigma->0) =     -178.51004220
 Edisp (eV)   -1.28670
  in kB      -2.85248    -2.85248    -2.90441     0.00000     0.00000     0.00000
  external pressure =       -2.87 kB  Pullay stress =        0.00 kB
 VOLUME and BASIS-vectors are now :
 -----------------------------------------------------------------------------
  energy-cutoff  :      600.00
  volume of cell :      391.00
      direct lattice vectors                 reciprocal lattice vectors
     5.931603778  0.000000000  0.000000000     0.168588469  0.000000000  0.000000000
     0.000000000  5.931603778  0.000000000     0.000000000  0.168588469  0.000000000
     0.000000000  0.000000000 11.113080387     0.000000000  0.000000000  0.089984052
  length of vectors
     5.931603778  5.931603778 11.113080387     0.168588469  0.168588469  0.089984052

VASP's OUTCAR for GaAgBr4, relaxed in r2SCAN+D4
  FREE ENERGIE OF THE ION-ELECTRON SYSTEM (eV)
  ---------------------------------------------------
  free  energy   TOTEN  =      -178.35334505 eV
  energy  without entropy=     -178.35334505  energy(sigma->0) =     -178.35334505
  Edisp (eV):   -1.12829
  in kB      -1.72758    -1.72758    -1.72698     0.00000     0.00000    -0.00000
  external pressure =       -1.73 kB  Pullay stress =        0.00 kB
 VOLUME and BASIS-vectors are now :
 -----------------------------------------------------------------------------
  energy-cutoff  :      600.00
  volume of cell :      391.59
      direct lattice vectors                 reciprocal lattice vectors
     5.941647166  0.000000000  0.000000000     0.168303498  0.000000000  0.000000000
     0.000000000  5.941647166  0.000000000     0.000000000  0.168303498  0.000000000
     0.000000000  0.000000000 11.092211913     0.000000000  0.000000000  0.090153344
  length of vectors
     5.941647166  5.941647166 11.092211913     0.168303498  0.168303498  0.090153344

VASP's OUTCAR for GaAgBr4, relaxed in r2SCAN+rVV10
  FREE ENERGIE OF THE ION-ELECTRON SYSTEM (eV)
  ---------------------------------------------------
  free  energy   TOTEN  =      -173.19745111 eV
  energy  without entropy=     -173.19745111  energy(sigma->0) =     -173.19745111
  in kB      -1.95657    -1.95657    -1.92806     0.00000     0.00000     0.00000
  external pressure =       -1.95 kB  Pullay stress =        0.00 kB
 VOLUME and BASIS-vectors are now :
 -----------------------------------------------------------------------------
  energy-cutoff  :      600.00
  volume of cell :      384.31
      direct lattice vectors                 reciprocal lattice vectors
     5.888817790  0.000000000  0.000000000     0.169813371  0.000000000  0.000000000
     0.000000000  5.888817790  0.000000000     0.000000000  0.169813371  0.000000000
     0.000000000  0.000000000 11.082215819     0.000000000  0.000000000  0.090234662
  length of vectors
     5.888817790  5.888817790 11.082215819     0.169813371  0.169813371  0.090234662

VASP's OUTCAR for GaBr3 gas, relaxed in r2SCAN+D3(BJ)
  FREE ENERGIE OF THE ION-ELECTRON SYSTEM (eV)
  ---------------------------------------------------
  free  energy   TOTEN  =       -54.42268424 eV
  energy  without entropy=      -54.42268424  energy(sigma->0) =      -54.42268424
 Edisp (eV)   -0.04237
  in kB      -0.04829    -0.03774    -0.04990     0.00028    -0.00004     0.00037
  external pressure =       -0.05 kB  Pullay stress =        0.00 kB
 VOLUME and BASIS-vectors are now :
 -----------------------------------------------------------------------------
  energy-cutoff  :      600.00
  volume of cell :     2986.45
      direct lattice vectors                 reciprocal lattice vectors
    14.055650000  0.000000000  0.000000000     0.071145767 -0.000000000 -0.000000000
     0.000000000 14.201940000  0.000000000     0.000000000  0.070412915 -0.000000000
     0.000000000  0.000000000 14.960850000     0.000000000 -0.000000000  0.066841122
  length of vectors
    14.055650000 14.201940000 14.960850000     0.071145767  0.070412915  0.066841122

VASP's OUTCAR for GaBr3 gas, relaxed in r2SCAN+D4
  FREE ENERGIE OF THE ION-ELECTRON SYSTEM (eV)
  ---------------------------------------------------
  free  energy   TOTEN  =       -54.41906734 eV
  energy  without entropy=      -54.41906734  energy(sigma->0) =      -54.41906734
  Edisp (eV):   -0.03875
  in kB      -0.04833    -0.03785    -0.05000     0.00032    -0.00008     0.00042
  external pressure =       -0.05 kB  Pullay stress =        0.00 kB
 VOLUME and BASIS-vectors are now :
 -----------------------------------------------------------------------------
  energy-cutoff  :      600.00
  volume of cell :     2986.45
      direct lattice vectors                 reciprocal lattice vectors
    14.055650000  0.000000000  0.000000000     0.071145767 -0.000000000 -0.000000000
     0.000000000 14.201940000  0.000000000     0.000000000  0.070412915 -0.000000000
     0.000000000  0.000000000 14.960850000     0.000000000 -0.000000000  0.066841122
  length of vectors
    14.055650000 14.201940000 14.960850000     0.071145767  0.070412915  0.066841122

VASP's OUTCAR for GaBr3 gas, relaxed in r2SCAN+rVV10
  FREE ENERGIE OF THE ION-ELECTRON SYSTEM (eV)
  ---------------------------------------------------
  free  energy   TOTEN  =       -52.82832174 eV
  energy  without entropy=      -52.82832174  energy(sigma->0) =      -52.82832174
  in kB      -0.04690    -0.03597    -0.04634     0.00206    -0.00147     0.00317
  external pressure =       -0.04 kB  Pullay stress =        0.00 kB
 VOLUME and BASIS-vectors are now :
 -----------------------------------------------------------------------------
  energy-cutoff  :      600.00
  volume of cell :     2986.45
      direct lattice vectors                 reciprocal lattice vectors
    14.055650000  0.000000000  0.000000000     0.071145767 -0.000000000 -0.000000000
     0.000000000 14.201940000  0.000000000     0.000000000  0.070412915 -0.000000000
     0.000000000  0.000000000 14.960850000     0.000000000 -0.000000000  0.066841122
  length of vectors
    14.055650000 14.201940000 14.960850000     0.071145767  0.070412915  0.066841122

VASP's OUTCAR for AgBr, relaxed in r2SCAN+D3(BJ)
  FREE ENERGIE OF THE ION-ELECTRON SYSTEM (eV)
  ---------------------------------------------------
  free  energy   TOTEN  =       -33.78436774 eV
  energy  without entropy=      -33.78436774  energy(sigma->0) =      -33.78436774
 Edisp (eV)   -0.34212
  in kB      -3.81824    -3.81824    -3.81824    -0.00000     0.00000     0.00000
  external pressure =       -3.82 kB  Pullay stress =        0.00 kB
 VOLUME and BASIS-vectors are now :
 -----------------------------------------------------------------------------
  energy-cutoff  :      600.00
  volume of cell :       47.21
      direct lattice vectors                 reciprocal lattice vectors
    -0.000000000  2.868664558  2.868664558    -0.174297130  0.174297130  0.174297130
     2.868664558  0.000000000  2.868664558     0.174297130 -0.174297130  0.174297130
     2.868664558  2.868664558 -0.000000000     0.174297130  0.174297130 -0.174297130
  length of vectors
     4.056904324  4.056904324  4.056904324     0.301891485  0.301891485  0.301891485

VASP's OUTCAR for AgBr, relaxed in r2SCAN+D4
  FREE ENERGIE OF THE ION-ELECTRON SYSTEM (eV)
  ---------------------------------------------------
  free  energy   TOTEN  =       -33.70945099 eV
  energy  without entropy=      -33.70945099  energy(sigma->0) =      -33.70945099
  Edisp (eV):   -0.26498
  in kB      -3.79524    -3.79524    -3.79524    -0.00000    -0.00000     0.00000
  external pressure =       -3.80 kB  Pullay stress =        0.00 kB
 VOLUME and BASIS-vectors are now :
 -----------------------------------------------------------------------------
  energy-cutoff  :      600.00
  volume of cell :       47.55
      direct lattice vectors                 reciprocal lattice vectors
     0.000000000  2.875462386  2.875462386    -0.173885078  0.173885078  0.173885078
     2.875462386  0.000000000  2.875462386     0.173885078 -0.173885078  0.173885078
     2.875462386  2.875462386  0.000000000     0.173885078  0.173885078 -0.173885078
  length of vectors
     4.066517904  4.066517904  4.066517904     0.301177789  0.301177789  0.301177789

VASP's OUTCAR for AgBr, relaxed in r2SCAN+rVV10
  FREE ENERGIE OF THE ION-ELECTRON SYSTEM (eV)
  ---------------------------------------------------
  free  energy   TOTEN  =       -32.70503751 eV
  energy  without entropy=      -32.70503751  energy(sigma->0) =      -32.70503751
  in kB      -4.05814    -4.05814    -4.05814    -0.00000    -0.00000    -0.00000
  external pressure =       -4.06 kB  Pullay stress =        0.00 kB
 VOLUME and BASIS-vectors are now :
 -----------------------------------------------------------------------------
  energy-cutoff  :      600.00
  volume of cell :       47.27
      direct lattice vectors                 reciprocal lattice vectors
    -0.000000000  2.869851071  2.869851071    -0.174225069  0.174225069  0.174225069
     2.869851071  0.000000000  2.869851071     0.174225069 -0.174225069  0.174225069
     2.869851071  2.869851071  0.000000000     0.174225069  0.174225069 -0.174225069
  length of vectors
     4.058582306  4.058582306  4.058582306     0.301766671  0.301766671  0.301766671

VASP's OUTCAR for Al2Br6 gas, relaxed in r2SCAN+D3(BJ)
  FREE ENERGIE OF THE ION-ELECTRON SYSTEM (eV)
  ---------------------------------------------------
  free  energy   TOTEN  =      -102.93295061 eV
  energy  without entropy=     -102.93295061  energy(sigma->0) =     -102.93295061
 Edisp (eV)   -0.16833
  in kB      -0.00914    -0.00879    -0.00822     0.00049     0.00066     0.00013
  external pressure =       -0.01 kB  Pullay stress =        0.00 kB
 VOLUME and BASIS-vectors are now :
 -----------------------------------------------------------------------------
  energy-cutoff  :      600.00
  volume of cell :     4230.07
      direct lattice vectors                 reciprocal lattice vectors
    14.921170000 -0.000000000  0.000000000     0.067018873 -0.000000000 -0.000000000
     0.000000000 16.730410000  0.000000000     0.000000000  0.059771398 -0.000000000
     0.000000000  0.000000000 16.944860000    -0.000000000 -0.000000000  0.059014946
  length of vectors
    14.921170000 16.730410000 16.944860000     0.067018873  0.059771398  0.059014946

VASP's OUTCAR for Al2Br6 gas, relaxed in r2SCAN+D4
  FREE ENERGIE OF THE ION-ELECTRON SYSTEM (eV)
  ---------------------------------------------------
  free  energy   TOTEN  =      -102.90563362 eV
  energy  without entropy=     -102.90563362  energy(sigma->0) =     -102.90563362
  Edisp (eV):   -0.14099
  in kB      -0.00877    -0.00854    -0.00785     0.00049     0.00071     0.00010
  external pressure =       -0.01 kB  Pullay stress =        0.00 kB
 VOLUME and BASIS-vectors are now :
 -----------------------------------------------------------------------------
  energy-cutoff  :      600.00
  volume of cell :     4230.07
      direct lattice vectors                 reciprocal lattice vectors
    14.921170000 -0.000000000  0.000000000     0.067018873 -0.000000000 -0.000000000
     0.000000000 16.730410000  0.000000000     0.000000000  0.059771398 -0.000000000
     0.000000000  0.000000000 16.944860000    -0.000000000 -0.000000000  0.059014946
  length of vectors
    14.921170000 16.730410000 16.944860000     0.067018873  0.059771398  0.059014946

VASP's OUTCAR for Al2Br6 gas, relaxed in r2SCAN+rVV10
  FREE ENERGIE OF THE ION-ELECTRON SYSTEM (eV)
  ---------------------------------------------------
  free  energy   TOTEN  =      -100.60637041 eV
  energy  without entropy=     -100.60637041  energy(sigma->0) =     -100.60637041
  in kB      -0.00905    -0.00135    -0.00217     0.00490     0.00334    -0.00126
  external pressure =       -0.00 kB  Pullay stress =        0.00 kB
 VOLUME and BASIS-vectors are now :
 -----------------------------------------------------------------------------
  energy-cutoff  :      600.00
  volume of cell :     4230.07
      direct lattice vectors                 reciprocal lattice vectors
    14.921170000 -0.000000000  0.000000000     0.067018873 -0.000000000 -0.000000000
     0.000000000 16.730410000  0.000000000     0.000000000  0.059771398 -0.000000000
     0.000000000  0.000000000 16.944860000    -0.000000000 -0.000000000  0.059014946
  length of vectors
    14.921170000 16.730410000 16.944860000     0.067018873  0.059771398  0.059014946

VASP's OUTCAR for AlBr3 gas, relaxed in r2SCAN+D3(BJ)
  FREE ENERGIE OF THE ION-ELECTRON SYSTEM (eV)
  ---------------------------------------------------
  free  energy   TOTEN  =       -50.83656324 eV
  energy  without entropy=      -50.83656324  energy(sigma->0) =      -50.83656324
 Edisp (eV)   -0.04307
  in kB      -0.00745    -0.00807    -0.00780    -0.00000     0.00002    -0.00003
  external pressure =       -0.01 kB  Pullay stress =        0.00 kB
 VOLUME and BASIS-vectors are now :
 -----------------------------------------------------------------------------
  energy-cutoff  :      600.00
  volume of cell :     2858.23
      direct lattice vectors                 reciprocal lattice vectors
    13.814900000 -0.000000000 -0.000000000     0.072385613 -0.000000000 -0.000000000
     0.000000000 14.354310000 -0.000000000     0.000000000  0.069665487  0.000000000
     0.000000000 -0.000000000 14.413420000     0.000000000  0.000000000  0.069379786
  length of vectors
    13.814900000 14.354310000 14.413420000     0.072385613  0.069665487  0.069379786

VASP's OUTCAR for AlBr3 gas, relaxed in r2SCAN+D4
  FREE ENERGIE OF THE ION-ELECTRON SYSTEM (eV)
  ---------------------------------------------------
  free  energy   TOTEN  =       -50.82970299 eV
  energy  without entropy=      -50.82970299  energy(sigma->0) =      -50.82970299
  Edisp (eV):   -0.03621
  in kB      -0.00732    -0.00815    -0.00778     0.00001     0.00003    -0.00007
  external pressure =       -0.01 kB  Pullay stress =        0.00 kB
 VOLUME and BASIS-vectors are now :
 -----------------------------------------------------------------------------
  energy-cutoff  :      600.00
  volume of cell :     2858.23
      direct lattice vectors                 reciprocal lattice vectors
    13.814900000 -0.000000000 -0.000000000     0.072385613 -0.000000000 -0.000000000
     0.000000000 14.354310000 -0.000000000     0.000000000  0.069665487  0.000000000
     0.000000000 -0.000000000 14.413420000     0.000000000  0.000000000  0.069379786
  length of vectors
    13.814900000 14.354310000 14.413420000     0.072385613  0.069665487  0.069379786

VASP's OUTCAR for AlBr3 gas, relaxed in r2SCAN+rVV10
  FREE ENERGIE OF THE ION-ELECTRON SYSTEM (eV)
  ---------------------------------------------------
  free  energy   TOTEN  =       -49.66196539 eV
  energy  without entropy=      -49.66196539  energy(sigma->0) =      -49.66196539
  in kB      -0.00685    -0.00729    -0.00692     0.00027    -0.00011    -0.00056
  external pressure =       -0.01 kB  Pullay stress =        0.00 kB
 VOLUME and BASIS-vectors are now :
 -----------------------------------------------------------------------------
  energy-cutoff  :      600.00
  volume of cell :     2858.23
      direct lattice vectors                 reciprocal lattice vectors
    13.814900000 -0.000000000 -0.000000000     0.072385613 -0.000000000 -0.000000000
     0.000000000 14.354310000 -0.000000000     0.000000000  0.069665487  0.000000000
     0.000000000 -0.000000000 14.413420000     0.000000000  0.000000000  0.069379786
  length of vectors
    13.814900000 14.354310000 14.413420000     0.072385613  0.069665487  0.069379786
